# Excerpts of the DFT runs: Rb3SrCaCdCl9

Calculated with VASP (r²SCAN+rVV10).

The nominal charges in Rb3SrCaCdCl9 are Rb +1, Sr +2, Ca +2, Cd +2 and Cl -1.

VASP, the last line of OSZICAR for every state that had DFT:
polymorph F2, state F2-1, 60 atoms: 1 F= -.74228712E+03 E0= -.74228712E+03  d E =-.585696E-27
    E0 / atoms = -742.28712 / 60 = -12.37145 eV
polymorph S891, state S891, 60 atoms: 1 F= -.74225643E+03 E0= -.74225643E+03  d E =-.235825E-13
    E0 / atoms = -742.25643 / 60 = -12.37094 eV
polymorph F2, state F2-371, 60 atoms: 1 F= -.74224396E+03 E0= -.74224396E+03  d E =-.168076E-24
    E0 / atoms = -742.24396 / 60 = -12.37073 eV
polymorph F1, state F1-1, 60 atoms: 1 F= -.74222495E+03 E0= -.74222495E+03  d E =-.257016E-11
    E0 / atoms = -742.22495 / 60 = -12.37042 eV
polymorph F2, state F2-1021, 60 atoms: 1 F= -.74219824E+03 E0= -.74219824E+03  d E =-.479027E-28
    E0 / atoms = -742.19824 / 60 = -12.36997 eV
polymorph S891, state S1051, 60 atoms: 1 F= -.74219438E+03 E0= -.74219438E+03  d E =-.170299E-31
    E0 / atoms = -742.19438 / 60 = -12.36991 eV
polymorph F2, state F2-1250, 60 atoms: 1 F= -.74216848E+03 E0= -.74216848E+03  d E =-.938109E-18
    E0 / atoms = -742.16848 / 60 = -12.36947 eV
polymorph F1, state F1-149, 60 atoms: 1 F= -.74216573E+03 E0= -.74216573E+03  d E =-.608689E-32
    E0 / atoms = -742.16573 / 60 = -12.36943 eV
polymorph F1, state F1-1201, 60 atoms: 1 F= -.74208398E+03 E0= -.74208398E+03  d E =-.578263E-32
    E0 / atoms = -742.08398 / 60 = -12.36807 eV
polymorph F3, state F3-1, 60 atoms: 1 F= -.74207419E+03 E0= -.74207419E+03  d E =-.322625E-31
    E0 / atoms = -742.07419 / 60 = -12.36790 eV
polymorph F1, state F1-SQS, 60 atoms: 1 F= -.74205955E+03 E0= -.74205955E+03  d E =-.601054E-18
    E0 / atoms = -742.05955 / 60 = -12.36766 eV
polymorph F1, state F1-2302, 60 atoms: 1 F= -.74204899E+03 E0= -.74204899E+03  d E =-.703407E-27
    E0 / atoms = -742.04899 / 60 = -12.36748 eV
polymorph F3, state F3-23, 60 atoms: 1 F= -.74202925E+03 E0= -.74202925E+03  d E =-.210795E-13
    E0 / atoms = -742.02925 / 60 = -12.36715 eV
polymorph S1094, state S1087, 60 atoms: 1 F= -.74197617E+03 E0= -.74197617E+03  d E =-.726023E-32
    E0 / atoms = -741.97617 / 60 = -12.36627 eV
polymorph F3, state F3-145, 60 atoms: 1 F= -.74196460E+03 E0= -.74196460E+03  d E =-.994079E-26
    E0 / atoms = -741.96460 / 60 = -12.36608 eV
polymorph S1094, state S1094, 60 atoms: 1 F= -.74195601E+03 E0= -.74195601E+03  d E =-.333499E-26
    E0 / atoms = -741.95601 / 60 = -12.36593 eV
polymorph S1102, state S1102, 60 atoms: 1 F= -.74191861E+03 E0= -.74191861E+03  d E =-.264852E-15
    E0 / atoms = -741.91861 / 60 = -12.36531 eV
polymorph S1117, state S1105, 60 atoms: 1 F= -.74190425E+03 E0= -.74190425E+03  d E =-.112047E-16
    E0 / atoms = -741.90425 / 60 = -12.36507 eV
polymorph S1114, state S1114, 60 atoms: 1 F= -.74190092E+03 E0= -.74190092E+03  d E =-.144767E-32
    E0 / atoms = -741.90092 / 60 = -12.36502 eV
polymorph S1112, state S1112, 60 atoms: 1 F= -.74189411E+03 E0= -.74189411E+03  d E =-.109663E-14
    E0 / atoms = -741.89411 / 60 = -12.36490 eV
polymorph F3, state F3-820, 60 atoms: 1 F= -.74189366E+03 E0= -.74189366E+03  d E =-.745973E-17
    E0 / atoms = -741.89366 / 60 = -12.36489 eV
polymorph S1117, state S1117, 60 atoms: 1 F= -.74189347E+03 E0= -.74189347E+03  d E =-.207071E-12
    E0 / atoms = -741.89347 / 60 = -12.36489 eV
polymorph F4, state F4-1, 60 atoms: 1 F= -.74183336E+03 E0= -.74183336E+03  d E =-.688649E-29
    E0 / atoms = -741.83336 / 60 = -12.36389 eV
polymorph F4, state F4-294, 60 atoms: 1 F= -.74176604E+03 E0= -.74176604E+03  d E =-.505855E-20
    E0 / atoms = -741.76604 / 60 = -12.36277 eV
polymorph F4, state F4-1518, 60 atoms: 1 F= -.74172095E+03 E0= -.74172095E+03  d E =-.782278E-35
    E0 / atoms = -741.72095 / 60 = -12.36202 eV
polymorph F4, state F4-916, 60 atoms: 1 F= -.74172065E+03 E0= -.74172065E+03  d E =-.465586E-11
    E0 / atoms = -741.72065 / 60 = -12.36201 eV
polymorph S1353, state S1353, 60 atoms: 1 F= -.74109653E+03 E0= -.74109653E+03  d E =-.288326E-28
    E0 / atoms = -741.09653 / 60 = -12.35161 eV
polymorph S1427, state S1427, 30 atoms: 1 F= -.37052767E+03 E0= -.37052767E+03  d E =-.736423E-36
    E0 / atoms = -370.52767 / 30 = -12.35092 eV
The same for the competing phases that are in no reaction up to 1200 K:
CaCl4Sr, 6 atoms: 1 F= -.71029011E+02 E0= -.71029011E+02  d E =-.567687E-21
    E0 / atoms = -71.02901 / 6 = -11.83817 eV
ClRb (a lone molecule), 2 atoms: 1 F= -.23993438E+02 E0= -.23993438E+02  d E =-.100943E-11
    E0 / atoms = -23.99344 / 2 = -11.99672 eV

VASP's OSZICAR for state F4-294:
       N       E                     dE             d eps       ncg     rms          rms(c)
DAV:   1    -0.741820597864E+03   -0.74182E+03   -0.12370E+01  6810   0.828E+00    0.162E+01
DAV:   2    -0.741838859640E+03   -0.18262E-01   -0.22259E+00  9330   0.351E+00    0.185E+01
DAV:   3    -0.741832315546E+03    0.65441E-02   -0.21575E-01 11565   0.967E-01    0.141E+01
DAV:   4    -0.741759516633E+03    0.72799E-01   -0.18387E-01  8415   0.120E+00    0.275E+00
DAV:   5    -0.741774795564E+03   -0.15279E-01   -0.19509E-01  9915   0.657E-01    0.694E+00
DAV:   6    -0.741770123159E+03    0.46724E-02   -0.18046E-02 10530   0.304E-01    0.560E+00
DAV:   7    -0.741768172249E+03    0.19509E-02   -0.17763E-02  9060   0.234E-01    0.256E+00
DAV:   8    -0.741767374967E+03    0.79728E-03   -0.48920E-03  9090   0.136E-01    0.193E+00
DAV:   9    -0.741766960163E+03    0.41480E-03   -0.15328E-03 11265   0.828E-02    0.220E+00
DAV:  10    -0.741766584259E+03    0.37590E-03   -0.41991E-04 10365   0.557E-02    0.176E+00
DAV:  11    -0.741766364226E+03    0.22003E-03   -0.28560E-04 10185   0.417E-02    0.115E+00
DAV:  12    -0.741766172593E+03    0.19163E-03   -0.87067E-05  8220   0.410E-02    0.780E-01
DAV:  13    -0.741766001681E+03    0.17091E-03   -0.15543E-04  8655   0.595E-02    0.291E-01
DAV:  14    -0.741766044220E+03   -0.42539E-04   -0.45504E-04  7740   0.275E-02    0.263E-01
DAV:  15    -0.741766047753E+03   -0.35327E-05   -0.17753E-05  5115   0.119E-02
   1 F= -.74176605E+03 E0= -.74176605E+03  d E =-.399025E-13

VASP's OUTCAR for state F4-294, positions and forces, with the atoms in the order Cl Cl Cl Cl Cl Cl Cl Cl Cl Cl Cl Cl Cl Cl Cl Cl Cl Cl Cl Cl Cl Cl Cl Cl Cl Cl Cl Cl Cl Cl Cl Cl Cl Cl Cl Cl Ca Ca Ca Ca Rb Rb Rb Rb Rb Rb Rb Rb Rb Rb Rb Rb Sr Sr Sr Sr Cd Cd Cd Cd:
 POSITION                                       TOTAL-FORCE (eV/Angst)
 -----------------------------------------------------------------------------------
     18.31851     10.91030     13.21044        -0.003563     -0.000336     -0.004583
      2.69648      0.13705      7.73750        -0.000594     -0.001539      0.000723
      7.78553     10.81993      2.55949         0.000633      0.002223     -0.001824
     13.63277      8.24864     15.67746         0.001776      0.002140     -0.000971
     15.58809      8.30050     12.50871         0.004096     -0.000337     -0.002874
      5.30212      8.20377      1.88843         0.000722     -0.000479      0.000426
      7.09436      8.20574      5.06297        -0.001479      0.001767      0.002777
     15.55763      8.28294      8.58473         0.001280      0.000929      0.000428
      8.48883      8.24326     10.51205        -0.001361     -0.001784     -0.000715
      7.83273      5.51453      2.61484         0.001924      0.000098     -0.000777
      7.81855      5.50599     13.00231        -0.000861      0.000229      0.001579
      7.83998      5.42855      7.85412        -0.002104      0.000319     -0.002021
      5.21705      2.81616      7.16417        -0.001761     -0.000512      0.001053
     15.75435      2.82382     13.88822         0.000380      0.000638      0.000064
      8.47914      2.77424      5.19970         0.000519     -0.000648      0.003444
      7.09341      2.81934      0.16592        -0.001980     -0.001461     -0.003729
      7.13939      2.68499     10.44708        -0.001631      0.003520     -0.000252
      5.33366      2.76996      3.37441        -0.002369      0.000361      0.001694
     13.00575     10.94772     13.13152         0.000652      0.004185     -0.002073
     12.99385     10.93282      7.84268         0.001417      0.000274     -0.000329
      7.83486      0.17656      2.64874        -0.000653     -0.002610      0.002577
     17.59948      8.17502     15.66567        -0.001481      0.001102     -0.000004
     10.48796      8.24984     13.66129        -0.001936      0.000260      0.001590
     10.27633      8.25745      3.26971         0.002148      0.000024      0.000544
     13.75990      8.26968      5.42499         0.000527     -0.000152     -0.000097
     10.59180      8.18783      7.20660        -0.002769      0.000408     -0.000679
     12.45575      8.34002     10.50004         0.001143      0.001117     -0.000879
     13.04065      5.50549      2.66971         0.000113      0.000864      0.000618
     13.04801      5.66552     13.06114        -0.001020     -0.003730      0.001088
     13.07385      5.57707      7.97145        -0.000580     -0.003816      0.002311
     10.43240      2.72659      8.51197         0.000044      0.001230      0.000938
     10.37745      2.78229     12.26987         0.000180     -0.000339     -0.000435
     12.33047      2.85253      5.30875        -0.001414     -0.000740      0.001184
      8.63348      2.77810     15.59569        -0.000460      0.000175     -0.001616
     13.83253      2.79334     10.43483        -0.000553      0.000417     -0.000035
     10.30255      2.78064      1.94870         0.002906     -0.000551      0.000084
      7.82754      2.78214     13.04621         0.000250      0.001014     -0.000581
     18.26179      8.21542     13.08627         0.000919     -0.000414      0.000596
      7.81862      2.72841      7.83362         0.000177      0.001870      0.001053
     13.06110      2.84231      7.87874        -0.001272     -0.002588     -0.000550
     10.45367      0.08552      5.28646         0.000331      0.001081      0.000998
     10.51826     10.94245     15.68245        -0.000903      0.001224     -0.001416
     15.24884     10.95012     10.48622         0.007505      0.001644      0.000536
     15.67585      5.55360     10.49985         0.001288     -0.000316      0.000892
     10.48118      5.58336     15.66703        -0.002538     -0.001290     -0.000427
      5.20159      5.49552      5.22617        -0.000640     -0.001755      0.002292
      5.34576      0.04522      5.29223        -0.000212      0.000629     -0.000740
     15.66404     10.91043     15.68774         0.000572      0.001007     -0.001027
     10.41353     10.93960     10.48168        -0.001836      0.000076      0.000487
     10.50141      5.57934     10.42064        -0.000733     -0.001823      0.000155
     10.32345      5.54328      0.06335         0.004133      0.000640     -0.001209
     10.35798      5.50417      5.18100         0.001785     -0.001463      0.001888
      7.81916      8.26065      7.78391        -0.001122     -0.000004      0.002444
     13.04906      8.30588      2.69444         0.000059     -0.000476     -0.002163
     13.04631      2.80288     13.13697        -0.000131     -0.001145     -0.002453
      2.61237      2.69903      2.59431         0.000523      0.000493      0.001285
      7.79433      8.17803      2.54781         0.000082      0.000553     -0.000167
      7.81768      2.82997      2.66262        -0.001119     -0.000298     -0.000113
     13.06332      8.23584      7.93567         0.000568     -0.001238     -0.001002
     13.03749      8.29408     13.09642         0.000420     -0.000669     -0.000004
 -----------------------------------------------------------------------------------
    total drift:                               -0.001376      0.003753     -0.000699
